# Phonons of F1 in DFT: MnSnN6O18

Calculated with VASP (r²SCAN+rVV10) and phonopy.

## The displacements

| Run | Atom | Displacement (Å) | Energy above the undisplaced cell (meV) | Restoring force over displacement (eV/Å²) | Electronic steps |
| --- | --- | --- | --- | --- | --- |
| 1 | N 1 | 0.0171 0.0000 0.0104 | 9.53 | 46.472 | 27 |
| 2 | N 1 | −0.0085 0.0148 0.0104 | 15.10 | 73.454 | 24 |
| 3 | N 1 | −0.0085 −0.0148 0.0104 | 12.51 | 61.299 | 27 |
| 4 | N 4 | 0.0171 0.0000 0.0104 | 15.65 | 76.390 | 24 |
| 5 | N 4 | −0.0085 0.0148 0.0104 | 9.65 | 46.810 | 27 |
| 6 | N 4 | −0.0085 −0.0148 0.0104 | 11.51 | 56.155 | 27 |
| 7 | O 19 | 0.0171 0.0000 0.0104 | 6.25 | 30.052 | 27 |
| 8 | O 19 | −0.0085 0.0148 0.0104 | 6.85 | 32.766 | 24 |
| 9 | O 19 | −0.0085 −0.0148 0.0104 | 3.50 | 14.087 | 27 |
| 10 | O 22 | 0.0171 0.0000 0.0104 | 2.63 | 10.672 | 27 |
| 11 | O 22 | −0.0085 0.0148 0.0104 | 9.00 | 44.795 | 27 |
| 12 | O 22 | −0.0085 −0.0148 0.0104 | 8.63 | 41.676 | 27 |
| 13 | O 28 | 0.0171 0.0000 0.0104 | 5.86 | 29.283 | 24 |
| 14 | O 28 | −0.0085 0.0148 0.0104 | 3.08 | 13.114 | 24 |
| 15 | O 28 | −0.0085 −0.0148 0.0104 | 6.76 | 32.048 | 27 |
| 16 | O 37 | 0.0171 0.0000 0.0104 | 2.76 | 10.837 | 24 |
| 17 | O 37 | −0.0085 0.0148 0.0104 | 7.17 | 34.977 | 27 |
| 18 | O 37 | −0.0085 −0.0148 0.0104 | 10.76 | 53.679 | 27 |
| 19 | O 49 | 0.0171 0.0000 0.0104 | 4.17 | 19.010 | 24 |
| 20 | O 49 | −0.0085 0.0148 0.0104 | 4.27 | 20.509 | 24 |
| 21 | O 49 | −0.0085 −0.0148 0.0104 | 4.64 | 22.389 | 24 |
| 22 | O 55 | 0.0171 0.0000 0.0104 | 3.89 | 17.963 | 27 |
| 23 | O 55 | −0.0085 0.0148 0.0104 | 4.88 | 23.292 | 25 |
| 24 | O 55 | −0.0085 −0.0148 0.0104 | 3.95 | 18.743 | 27 |
| 25 | Mn 73 | 0.0171 0.0000 0.0104 | 1.92 | 8.531 | 27 |
| 26 | Sn 76 | 0.0171 0.0000 0.0104 | 5.27 | 23.767 | 24 |
| 27 | N 1 | −0.0171 0.0000 −0.0104 | 9.78 | 47.059 | 24 |
| 28 | N 1 | 0.0085 −0.0148 −0.0104 | 14.94 | 73.749 | 24 |
| 29 | N 1 | 0.0085 0.0148 −0.0104 | 12.20 | 59.374 | 26 |
| 30 | N 4 | −0.0171 0.0000 −0.0104 | 15.91 | 78.577 | 26 |
| 31 | N 4 | 0.0085 −0.0148 −0.0104 | 9.79 | 47.393 | 24 |
| 32 | N 4 | 0.0085 0.0148 −0.0104 | 11.41 | 55.566 | 27 |
| 33 | O 19 | −0.0171 0.0000 −0.0104 | 5.94 | 27.917 | 23 |
| 34 | O 19 | 0.0085 −0.0148 −0.0104 | 7.54 | 36.272 | 27 |
| 35 | O 19 | 0.0085 0.0148 −0.0104 | 2.76 | 14.247 | 27 |
| 36 | O 22 | −0.0171 0.0000 −0.0104 | 2.22 | 10.594 | 27 |
| 37 | O 22 | 0.0085 −0.0148 −0.0104 | 8.73 | 40.848 | 24 |
| 38 | O 22 | 0.0085 0.0148 −0.0104 | 9.42 | 45.571 | 24 |
| 39 | O 28 | −0.0171 0.0000 −0.0104 | 5.98 | 26.930 | 27 |
| 40 | O 28 | 0.0085 −0.0148 −0.0104 | 2.77 | 13.002 | 24 |
| 41 | O 28 | 0.0085 0.0148 −0.0104 | 7.30 | 35.335 | 27 |
| 42 | O 37 | −0.0171 0.0000 −0.0104 | 2.17 | 10.800 | 27 |
| 43 | O 37 | 0.0085 −0.0148 −0.0104 | 7.93 | 37.546 | 24 |
| 44 | O 37 | 0.0085 0.0148 −0.0104 | 10.17 | 48.132 | 27 |
| 45 | O 49 | −0.0171 0.0000 −0.0104 | 3.97 | 18.603 | 25 |
| 46 | O 49 | 0.0085 −0.0148 −0.0104 | 4.85 | 22.013 | 27 |
| 47 | O 49 | 0.0085 0.0148 −0.0104 | 4.56 | 20.522 | 24 |
| 48 | O 55 | −0.0171 0.0000 −0.0104 | 3.97 | 18.360 | 27 |
| 49 | O 55 | 0.0085 −0.0148 −0.0104 | 4.71 | 21.565 | 24 |
| 50 | O 55 | 0.0085 0.0148 −0.0104 | 4.44 | 20.241 | 27 |
| 51 | Mn 73 | −0.0171 0.0000 −0.0104 | 1.98 | 8.254 | 27 |
| 52 | Sn 76 | −0.0171 0.0000 −0.0104 | 4.84 | 23.767 | 27 |

## The run that the report quotes

```
DAV:  20    -0.638747434610E+03    0.19219E-03   -0.13642E-04 20472   0.762E-02    0.241E-02
DAV:  21    -0.638747398809E+03    0.35801E-04   -0.11648E-05 11160   0.498E-02    0.120E-02
DAV:  22    -0.638747330535E+03    0.68275E-04   -0.11322E-05 10896   0.300E-02    0.153E-02
DAV:  23    -0.638747338894E+03   -0.83597E-05   -0.30032E-06  8760   0.254E-02    0.508E-03
DAV:  24    -0.638747341600E+03   -0.27056E-05   -0.21306E-06  8096   0.166E-02    0.216E-03
DAV:  25    -0.638747350798E+03   -0.91978E-05   -0.16392E-06  7952   0.163E-02    0.152E-03
DAV:  26    -0.638747353080E+03   -0.22817E-05   -0.13008E-06  7680   0.126E-02
   1 F= -.63874735E+03 E0= -.63874735E+03  d E =-.326250E-19  mag=    15.0001
```

```
  FREE ENERGIE OF THE ION-ELECTRON SYSTEM (eV)
  ---------------------------------------------------
  free  energy   TOTEN  =      -638.74735308 eV

  energy  without entropy=     -638.74735308  energy(sigma->0) =     -638.74735308
 POSITION                                       TOTAL-FORCE (eV/Angst)
 -----------------------------------------------------------------------------------
     -2.71965      4.68199      4.33322         0.004631      0.007750     -0.001138
      1.38595     -2.42912      9.35953         0.006333      0.016549     -0.001424
      1.38595     -2.42912      4.33322        -0.002637     -0.000372     -0.000718
     -1.39893      2.37118      1.88216         1.607363      0.214698      0.382864
      2.72373     -4.73993      6.91892         0.000137      0.001719     -0.000498
     -1.38188      2.37118      6.91892        -0.000088      0.002708     -0.000125
      2.74304      4.72878      6.91892        -0.013960      0.002361      0.000371
     -1.36256     -2.38233      6.91892        -0.010038     -0.004979      0.001144
     -1.36256     -2.38233      1.89260        -0.002904      0.002229     -0.000678
     -2.79665      0.01429      4.33322         0.009775     -0.012642      0.005307
      5.41455      0.01429      4.33322        -0.006725     -0.017699     -0.006222
     -2.79665      0.01429      9.35953        -0.007282     -0.004342     -0.001444
      2.74444      0.01115      6.91892        -0.005951     -0.007447     -0.000213
      2.74444      0.01115      1.89260        -0.014229      0.004292     -0.000397
     -5.46676      0.01115      6.91892        -0.004020      0.001190      0.000628
      1.41071      2.41483      9.35953        -0.003346      0.005458     -0.001176
      1.41071      2.41483      4.33322        -0.018686     -0.000034     -0.007046
     -2.69490     -4.69628      4.33322        -0.005304      0.000970      0.002446
      4.45833      5.37904      9.39510         0.007990      0.009892     -0.006775
      0.35273     -1.73207      9.39510         0.009329      0.007925     -0.006939
      0.35273     -1.73207      4.36878         0.008616      0.011586     -0.005116
     -2.70044      3.48636      4.34981        -0.014251     -0.008184     -0.000705
      1.40516     -3.62475      9.37613        -0.015010     -0.011066      0.002464
     -2.70044      3.48636      9.37613        -0.012255     -0.005579      0.000028
      2.43654      3.02928      9.37613         0.010676     -0.010101      0.000646
     -1.66906     -4.08183      9.37613         0.016789     -0.006361     -0.000393
     -1.66906     -4.08183      4.34981         0.009719     -0.009720      0.002481
      1.67001     -0.63508      6.98573         0.019004     -0.004664      0.001487
      1.67001     -0.63508      1.95941         0.022769     -0.009627      0.000699
      1.67001     -0.63508     12.01205         0.013464     -0.005104      0.002268
     -1.67639      0.56056      4.36878        -0.000746     -0.010499     -0.006713
      2.42921     -6.55055      9.39510         0.008624     -0.007100     -0.002538
     -1.67639      0.56056      9.39510         0.011659     -0.010014     -0.007003
     -1.38500     -1.12873      1.95941        -0.014034     -0.012892     -0.000484
     -1.38500     -1.12873     12.01205        -0.010874     -0.012461      0.001279
     -1.38500     -1.12873      6.98573        -0.010521     -0.003015      0.002807
      2.83285      1.19813      6.82610        -0.014534      0.010043     -0.000046
     -1.27275     -5.91298      6.82610        -0.011604      0.004746      0.000192
     -5.37835      1.19813      6.82610        -0.013236      0.005139     -0.001016
      4.36950      0.59547      9.37613        -0.007288      0.018345     -0.001675
      4.36950      0.59547      4.34981         0.001349      0.016242      0.002787
     -3.84170      0.59547      9.37613         0.005481      0.013545      0.000708
      5.75717      1.85426      6.82610        -0.938215     -0.370915     -0.160883
      1.65156     -5.25685      6.82610         0.001181     -0.016354     -0.000246
     -2.45404      1.85426      6.82610         0.001719     -0.016302     -0.000544
      1.32365      1.17151      9.39510        -0.013907     -0.002476     -0.007077
      1.32365      1.17151      4.36878        -0.010371      0.002916     -0.001455
     -6.88755      1.17151      9.39510        -0.013465      0.000109     -0.011425
      2.78386     -3.41280      6.91911        -0.009717      0.005872      0.006084
     -1.32174      3.69831      6.91911        -0.008976      0.003590      0.006308
     -5.42734     -3.41280      6.91911        -0.193393      0.008472     -0.093747
      5.66924     -2.99381      6.91911        -0.002851     -0.012407      0.006671
      1.56364      4.11730      6.91911         0.007470     -0.009483      0.006240
     -2.54196     -2.99381      6.91911         0.004217     -0.008559      0.006020
     -2.76029     -1.32248      4.30887        -0.005121     -0.002481      0.006550
      1.34532      5.78863      9.33519        -0.001112      0.001397      0.005927
     -2.76029     -1.32248      9.33519        -0.002505     -0.001805      0.006813
      2.52545     -1.72924      9.33519        -0.001202     -0.003829      0.004881
      2.52545     -1.72924      4.30887         0.009608      0.000281      0.006088
     -5.68576     -1.72924      9.33519         0.002892     -0.003880      0.003185
      3.86370     -0.70450      6.91911         0.010233      0.008558      0.005203
     -0.24190      6.40661      6.91911         0.018241     -0.000753      0.008635
     -4.34750     -0.70450      6.91911         0.010019     -0.001034      0.007863
      3.72679      4.05872      6.82610         0.018607      0.008008     -0.000882
     -0.37882     -3.05239      6.82610         0.013559      0.010143     -0.000597
     -4.48442      4.05872      6.82610         0.013457      0.009288     -0.000128
     -0.28501      1.76381     12.01205        -0.000412      0.014997      0.001469
     -0.28501      1.76381      6.98573        -0.000246      0.015156      0.002861
     -0.28501      1.76381      1.95941        -0.464725      0.156223     -0.089024
      4.34044     -4.05939      9.33519        -0.002743      0.008257     -0.000645
      0.23484      3.05172      9.33519        -0.000277      0.004207      0.006237
      0.23484      3.05172      4.30887         0.003209      0.011153      0.013041
     -0.00000     -0.00000     13.20449         0.005200      0.004582      0.010663
     -0.00000      0.00000      8.17818        -0.004086      0.001200     -0.000433
      0.00000     -0.00000      3.15186        -0.003340      0.048550     -0.038820
      4.10560     -2.37037      8.14313         0.007197     -0.011023     -0.016027
     -0.00000      4.74074      8.14313        -0.010011      0.002902     -0.023556
     -4.10560     -2.37037      8.14313         0.005681     -0.048046     -0.025375
 -----------------------------------------------------------------------------------
    total drift:                                0.001138     -0.001149      0.003073
```

## Frequencies at the wave vectors that the supercell holds, in THz

(0.333, −0.333, 0.333): 1.94 1.94 2.04 2.15 2.40 2.57 2.87 2.94 3.30 3.40 3.49 3.70 3.71 3.72 4.07 4.19 4.34 4.41 4.53 4.75 4.83 5.09 5.12 5.13 5.68 5.68 5.90 6.09 6.55 6.63 7.24 7.38 8.29 8.64 8.68 8.72 10.01 10.03 10.77 11.47 11.54 11.55 20.87 21.06 21.09 21.10 21.20 21.20 21.83 21.91 21.91 22.12 22.15 22.16 23.74 23.76 23.77 23.84 23.87 23.90 28.51 28.67 29.12 29.50 29.54 30.26 36.56 37.05 37.06 37.46 38.14 38.55 48.16 48.29 48.36 48.71 48.95 49.10
